# A molecule's splitting by DFT for S12: Ba4Ti3Si3

Its self-consistent runs, the preliminary ones and those for corrections included. Energies and band edges depend on the cutoff and k-points, and different programs and functionals share no zero. A gap that is reported also takes in k-points off these meshes
| Program | Functional | Cutoff (eV) | Cell | Å³/atom | k-points | Energy (eV) | Band edges on its mesh (eV) | Pressure (GPa) | Largest force (eV/Å) |
| --- | --- | --- | --- | --- | --- | --- | --- | --- | --- |
| Our DFT code | r2scan | 500 | Ba24Ti18Si18 | 32.241 | 4 | −199751.63299 |  | 0.474 | 0.0505 |
| Our DFT code | r2scan | 500 | Ba24Ti18Si18 | 32.750 | 11 | −199751.66849 |  | 0.000 | 0.0042 |
| Our DFT code | r2scan | 500 | Ba24Ti18Si18 | 32.750 | 30 | −199751.66757 |  | −0.000 | 0.0059 |
| Our DFT code | r2scan | 500 | Ba24Si18Ti18 | 54.519 | 8 | −199746.79842 |  | −0.043 | 0.6407 |
| Our DFT code | r2scan | 500 | Ba24Si18Ti18 | 54.519 | 8 | −199746.90075 |  | −0.029 | 0.2879 |
| Our DFT code | r2scan | 500 | Ba24Si18Ti18 | 54.519 | 8 | −199746.81350 |  | −0.016 | 0.6405 |
| Our DFT code | r2scan | 500 | O1H2 | 650.000 | 1 | −600.36901 | −7.5530 −0.3188 | −0.000 | 0.0027 |
| Our DFT code | r2scan | 500 | Ba24Si18Ti18O1H2 | 51.923 | 6 | −200348.07763 |  | 0.015 | 0.2882 |
| Our DFT code | r2scan | 500 | Ba24Si18Ti18 | 54.519 | 6 | −199746.89291 |  | −0.025 | 0.2874 |
| Our DFT code | r2scan | 500 | Ba24Si18Ti18O1H2 | 51.923 | 6 | −200348.01337 |  | 0.025 | 0.2879 |
| Our DFT code | r2scan | 500 | Ba24Si18Ti18O1H2 | 51.923 | 6 | −200347.53836 |  | −0.069 | 0.6417 |
| Our DFT code | r2scan | 500 | Ba24Si18Ti18 | 54.519 | 6 | −199746.80525 |  | −0.012 | 0.6407 |
| Our DFT code | r2scan | 500 | Ba24Si18Ti18O1H2 | 51.923 | 6 | −200347.52134 |  | −0.084 | 0.6407 |
| Our DFT code | r2scan | 500 | Ba24Si18Ti18O1H2 | 51.923 | 6 | −200347.51720 |  | −0.079 | 0.6415 |
| Our DFT code | r2scan | 500 | Ba24Si18Ti18O1H2 | 51.923 | 6 | −200347.65962 |  | −0.017 | 0.3454 |
| Our DFT code | r2scan | 500 | Ba24Si18Ti18O1H2 | 51.923 | 6 | −200348.10825 |  | −0.013 | 0.2881 |
| Our DFT code | r2scan | 500 | Ba24Si18Ti18O1H2 | 51.923 | 6 | −200348.11542 |  | −0.015 | 0.2879 |
| Our DFT code | r2scan | 500 | Ba24Si18Ti18O1H2 | 51.923 | 6 | −200348.11931 |  | −0.016 | 0.2878 |
| Our DFT code | r2scan | 500 | Ba24Si18Ti18O1H2 | 51.923 | 6 | −200348.16801 |  | −0.025 | 0.7360 |
| Our DFT code | r2scan | 500 | Ba24Si18Ti18O1H2 | 51.923 | 6 | −200348.04395 |  | 0.002 | 0.2875 |
| Our DFT code | r2scan | 500 | Ba24Si18Ti18O1H2 | 51.923 | 6 | −200348.05069 |  | −0.002 | 0.2874 |
| Our DFT code | r2scan | 500 | Ba24Si18Ti18O1H2 | 51.923 | 6 | −200348.05394 |  | −0.003 | 0.2872 |
| Our DFT code | r2scan | 500 | Ba24Si18Ti18O1H2 | 51.923 | 6 | −200348.10666 |  | −0.014 | 0.7407 |
| Our DFT code | r2scan | 500 | Ba24Si18Ti18O1H2 | 51.923 | 6 | −200347.34386 |  | −0.033 | 0.2874 |
| Our DFT code | r2scan | 500 | Ba24Si18Ti18O1H2 | 51.923 | 6 | −200347.38299 |  | −0.060 | 0.2871 |
| Our DFT code | r2scan | 500 | Ba24Si18Ti18O1H2 | 51.923 | 6 | −200347.45886 |  | −0.081 | 0.2867 |
| Our DFT code | r2scan | 500 | Ba24Si18Ti18O1H2 | 51.923 | 6 | −200347.59755 |  | −0.105 | 0.2866 |
| Our DFT code | r2scan | 500 | Ba24Si18Ti18O1H2 | 51.923 | 6 | −200347.71005 |  | −0.097 | 0.2865 |
| Our DFT code | r2scan | 500 | Ba24Si18Ti18O1H2 | 51.923 | 6 | −200347.75221 |  | −0.070 | 0.2864 |
| Our DFT code | r2scan | 500 | Ba24Si18Ti18O1H2 | 51.923 | 6 | −200347.82785 |  | −0.057 | 0.2868 |
| Our DFT code | r2scan | 500 | Ba24Si18Ti18O1H2 | 51.923 | 6 | −200347.88690 |  | −0.034 | 0.2871 |
| Our DFT code | r2scan | 500 | Ba24Si18Ti18O1H2 | 51.923 | 6 | −200347.93626 |  | −0.007 | 0.2873 |
| Our DFT code | r2scan | 500 | Ba24Si18Ti18O1H2 | 51.923 | 6 | −200347.96391 |  | −0.006 | 0.2875 |
| Our DFT code | r2scan | 500 | Ba24Si18Ti18O1H2 | 51.923 | 6 | −200348.00739 |  | −0.006 | 0.2877 |
| Our DFT code | r2scan | 500 | Ba24Si18Ti18O1H2 | 51.923 | 6 | −200348.06019 |  | −0.003 | 0.3887 |
| Our DFT code | r2scan | 500 | Ba24Si18Ti18O1H2 | 51.923 | 6 | −200348.11145 |  | 0.002 | 0.2880 |
| Our DFT code | r2scan | 500 | Ba24Si18Ti18O1H2 | 51.923 | 6 | −200348.11416 |  | 0.010 | 0.2883 |
| Our DFT code | r2scan | 500 | Ba24Si18Ti18O1H2 | 51.923 | 6 | −200347.96295 |  | 0.006 | 0.2871 |
| Our DFT code | r2scan | 500 | Ba24Si18Ti18O1H2 | 51.923 | 6 | −200348.07827 |  | 0.010 | 0.2871 |
| Our DFT code | r2scan | 500 | Ba24Si18Ti18O1H2 | 51.923 | 6 | −200347.97744 |  | −0.000 | 0.2880 |
| Our DFT code | r2scan | 500 | Ba24Si18Ti18O1H2 | 51.923 | 6 | −200347.90359 |  | −0.002 | 0.2877 |
| Our DFT code | r2scan | 500 | Ba24Si18Ti18O1H2 | 51.923 | 6 | −200348.16850 |  | −0.021 | 0.2877 |
| Our DFT code | r2scan | 500 | Ba24Si18Ti18O1H2 | 51.923 | 6 | −200348.12293 |  | −0.017 | 0.2876 |
| Our DFT code | r2scan | 500 | Ba24Si18Ti18O1H2 | 51.923 | 6 | −200350.10980 |  | −0.056 | 0.2880 |
| Our DFT code | r2scan | 500 | Ba24Si18Ti18O1H2 | 51.923 | 14 | −200348.12317 |  | −0.020 | 0.2881 |
| Our DFT code | r2scan | 500 | Ba24Si18Ti18 | 54.519 | 14 | −199746.89893 |  | −0.029 | 0.2877 |
| Our DFT code | r2scan | 500 | Ba24Si18Ti18O1H2 | 51.923 | 14 | −200348.17480 |  | −0.025 | 0.2880 |
| Our DFT code | r2scan | 500 | Ba24Si18Ti18O1H2 | 51.923 | 14 | −200350.12091 |  | −0.060 | 0.2882 |
